# A search for the first reaction for F1-1: CsRbTlCoCl6

Its self-consistent runs, the preliminary ones and those for corrections included. Energies and band edges depend on the cutoff and k-points, and different programs and functionals share no zero
| Program | Functional | Cutoff (eV) | Cell | Å³/atom | k-points | Energy (eV) | Pressure (GPa) | Largest force (eV/Å) |
| --- | --- | --- | --- | --- | --- | --- | --- | --- |
| VASP | r2scan+rvv10 (spin) | 500 | Cs2Co2Cl6 | 27.299 | 6 | −131.00499 |  | 0.0088 |
| VASP | r2scan+rvv10 (spin) | 600 | Cs2Co2Cl6 | 26.248 | 6 | −131.12351 | 0.001 | 0.0036 |
| VASP | r2scan+rvv10 (spin) | 600 | Cs2Co2Cl6 | 26.248 | 28 | −131.12509 | −0.006 | 0.0037 |
| VASP | r2scan+rvv10 | 500 | Cs2Co2Cl6 | 26.248 | 12 | −128.09952 |  | 0.8186 |
| VASP | r2scan+rvv10 (spin) | 500 | Cs2Co2Cl6 | 26.248 | 12 | −131.03766 |  | 0.0003 |
| VASP | r2scan+rvv10 (spin) | 500 | Cs2Co2Cl6 | 26.248 | 12 | −130.34069 |  | 0.1349 |
| VASP | r2scan+rvv10 (spin) | 500 | Cs4Co4Cl12 | 26.248 | 12 | −261.13979 |  | 0.5335 |
| VASP | r2scan+rvv10 (spin) | 500 | Cs4Co4Cl12 | 26.248 | 15 | −262.08347 |  | 0.0437 |
| VASP | r2scan+rvv10 (spin) | 600 | Cs2Co2Cl6 | 26.248 | 15 | −131.12498 | −0.008 | 0.0041 |
| VASP | r2scan+rvv10 (spin) | 500 | Rb2Co2Cl6 | 25.426 | 6 | −109.78139 |  | 0.0050 |
| VASP | r2scan+rvv10 (spin) | 600 | Rb2Co2Cl6 | 24.511 | 6 | −109.89522 | 0.003 | 0.0035 |
| VASP | r2scan+rvv10 (spin) | 600 | Rb2Co2Cl6 | 24.511 | 28 | −109.89639 | 0.034 | 0.0050 |
| VASP | r2scan+rvv10 | 500 | Rb2Co2Cl6 | 24.511 | 12 | −106.97366 |  | 0.8282 |
| VASP | r2scan+rvv10 (spin) | 500 | Rb2Co2Cl6 | 24.511 | 12 | −109.81005 |  | 0.0026 |
| VASP | r2scan+rvv10 (spin) | 500 | Rb2Co2Cl6 | 24.511 | 12 | −109.12467 |  | 0.1271 |
| VASP | r2scan+rvv10 (spin) | 500 | Rb4Co4Cl12 | 24.511 | 12 | −219.92037 |  | 0.0647 |
| VASP | r2scan+rvv10 (spin) | 500 | Rb4Co4Cl12 | 24.511 | 8 | −219.65134 |  | 0.1847 |
| VASP | r2scan+rvv10 (spin) | 500 | Rb4Co4Cl12 | 24.511 | 15 | −219.63158 |  | 0.0425 |
| VASP | r2scan+rvv10 (spin) | 600 | Rb4Co4Cl12 | 24.511 | 12 | −219.83079 | −0.058 | 0.1864 |
| VASP | r2scan+rvv10 (spin) | 500 | Tl6Co2Cl10 | 28.305 | 5 | −421.84777 |  | 0.0484 |
| VASP | r2scan+rvv10 (spin) | 600 | Tl6Co2Cl10 | 27.155 | 4 | −422.01578 | 0.022 | 0.0009 |
| VASP | r2scan+rvv10 | 500 | Tl6Co2Cl10 | 27.155 | 5 | −416.55036 |  | 0.4251 |
| VASP | r2scan+rvv10 (spin) | 500 | Tl6Co2Cl10 | 27.155 | 5 | −421.90952 |  | 0.0041 |
| VASP | r2scan+rvv10 (spin) | 500 | Tl6Co2Cl10 | 27.155 | 5 | −421.91432 |  | 0.0065 |
| VASP | r2scan+rvv10 (spin) | 500 | Tl12Co4Cl20 | 27.155 | 4 | −843.81874 |  | 0.0074 |
| VASP | r2scan+rvv10 (spin) | 600 | Tl6Co2Cl10 | 27.155 | 12 | −422.01319 | 0.031 | 0.0054 |
| VASP | r2scan+rvv10 (spin) | 500 | Cs6Tl4Cl18 | 31.755 | 3 | −516.71070 |  | 0.0615 |
| VASP | r2scan+rvv10 | 600 | Cs6Tl4Cl18 | 30.351 | 2 | −516.83233 | −0.008 | 0.0111 |
| VASP | r2scan+rvv10 | 600 | Cs6Tl4Cl18 | 30.351 | 8 | −516.84186 | 0.039 | 0.0120 |
| VASP | r2scan+rvv10 (spin) | 500 | Rb12Tl4Cl24 | 31.671 | 4 | −610.80005 |  | 0.0464 |
| VASP | r2scan+rvv10 | 600 | Rb12Tl4Cl24 | 30.689 | 3 | −610.92140 | 0.014 | 0.0096 |
| VASP | r2scan+rvv10 | 600 | Rb12Tl4Cl24 | 30.689 | 10 | −610.92595 | 0.064 | 0.0086 |
| VASP | r2scan+rvv10 (spin) | 500 | Co6O8 | 9.299 | 8 | −144.51949 |  | 2.2660 |
| VASP | r2scan+rvv10 (spin) | 600 | Co6O8 | 10.118 | 8 | −146.25481 | 0.172 | 0.0131 |
| VASP | r2scan+rvv10 | 500 | Co6O8 | 10.118 | 10 | −143.60267 |  | 1.1192 |
| VASP | r2scan+rvv10 (spin) | 500 | Co6O8 | 10.118 | 10 | −146.04806 |  | 0.0364 |
| VASP | r2scan+rvv10 (spin) | 500 | Co6O8 | 10.118 | 10 | −147.43663 |  | 2.3386 |
| VASP | r2scan+rvv10 (spin) | 500 | Co6O8 | 10.118 | 18 | −146.40442 |  | 0.2387 |
| VASP | r2scan+rvv10 (spin) | 500 | Co6O8 | 10.118 | 10 | −146.95617 |  | 0.2585 |
| VASP | r2scan+rvv10 (spin) | 600 | Co6O8 | 9.227 | 8 | −149.39805 | 0.254 | 0.0001 |
| VASP | r2scan+rvv10 | 500 | Co6O8 | 9.227 | 8 | −145.11274 |  | 0.6354 |
| VASP | r2scan+rvv10 (spin) | 500 | Co6O8 | 9.227 | 8 | −149.16193 |  | 0.0009 |
| VASP | r2scan+rvv10 (spin) | 500 | Co6O8 | 9.227 | 8 | −149.19754 |  | 0.0037 |
| VASP | r2scan+rvv10 (spin) | 500 | Co12O16 | 9.227 | 8 | −298.32412 |  | 0.0507 |
| VASP | r2scan+rvv10 (spin) | 500 | Co6O8 | 10.530 | 10 | −145.31099 |  | 1.7669 |
| VASP | r2scan+rvv10 (spin) | 500 | Co6O8 | 10.530 | 10 | −145.94011 |  | 1.8756 |
| VASP | r2scan+rvv10 (spin) | 500 | Co6O8 | 10.530 | 18 | −145.72199 |  | 1.2951 |
| VASP | r2scan+rvv10 (spin) | 600 | Co6O8 | 9.227 | 16 | −149.43179 | −0.045 | 0.0044 |
| VASP | r2scan+rvv10 (spin) | 500 | Rb6Co4Cl18 | 26.843 | 3 | −295.34875 |  | 0.8437 |
| VASP | r2scan+rvv10 (spin) | 600 | Rb6Co4Cl18 | 25.531 | 6 | −296.89839 | 0.001 | 0.0374 |
| VASP | r2scan+rvv10 (spin) | 600 | Rb6Co4Cl18 | 25.531 | 14 | −296.90056 | 0.021 | 0.0369 |
| VASP | r2scan+rvv10 | 500 | Rb6Co4Cl18 | 25.531 | 8 | −296.13971 |  | 1.0686 |
| VASP | r2scan+rvv10 (spin) | 500 | Rb6Co4Cl18 | 25.531 | 8 | −296.71266 |  | 0.0269 |
| VASP | r2scan+rvv10 (spin) | 500 | Rb6Co4Cl18 | 25.531 | 8 | −295.90430 |  | 0.2047 |
| VASP | r2scan+rvv10 (spin) | 500 | Rb6Co4Cl18 | 25.531 | 8 | −296.72210 |  | 0.0124 |
| VASP | r2scan+rvv10 | 600 | Rb6Co4Cl18 | 24.668 | 6 | −297.96678 | −0.032 | 0.0332 |
| VASP | r2scan+rvv10 | 600 | Rb6Co4Cl18 | 24.668 | 10 | −297.96777 | 0.020 | 0.0335 |
| VASP | r2scan+rvv10 (spin) | 500 | Rb6Co4Cl18 | 24.668 | 8 | −294.94617 |  | 1.7805 |
| VASP | r2scan+rvv10 (spin) | 500 | Rb6Co4Cl18 | 24.668 | 8 | −295.10078 |  | 1.6273 |
| VASP | r2scan+rvv10 (spin) | 500 | Rb6Co4Cl18 | 24.668 | 8 | −294.96075 |  | 1.7751 |
| VASP | r2scan+rvv10 (spin) | 600 | Rb6Co4Cl18 | 25.548 | 6 | −296.89790 | 0.012 | 0.0312 |
| VASP | r2scan+rvv10 (spin) | 600 | Rb6Co4Cl18 | 25.526 | 6 | −296.90778 | 0.039 | 0.0163 |
| VASP | r2scan+rvv10 (spin) | 500 | Co4Tl4Cl12 | 23.994 | 6 | −357.55015 |  | 0.0612 |
| VASP | r2scan+rvv10 (spin) | 600 | Co4Tl4Cl12 | 23.208 | 5 | −357.78497 | 0.026 | 0.0162 |
| VASP | r2scan+rvv10 | 500 | Co4Tl4Cl12 | 23.208 | 6 | −350.97587 |  | 0.8229 |
| VASP | r2scan+rvv10 (spin) | 500 | Co4Tl4Cl12 | 23.208 | 6 | −357.61361 |  | 0.0482 |
| VASP | r2scan+rvv10 (spin) | 500 | Co4Tl4Cl12 | 23.208 | 6 | −357.61397 |  | 0.0407 |
| VASP | r2scan+rvv10 (spin) | 500 | Co4Tl4Cl12 | 23.208 | 6 | −357.61922 |  | 0.0482 |
| VASP | r2scan+rvv10 (spin) | 600 | Co4Tl4Cl12 | 23.208 | 16 | −357.79290 | 0.034 | 0.0139 |
| VASP | r2scan+rvv10 (spin) | 500 | Co1Cl2 | 23.249 | 10 | −28.51594 |  | 0.0247 |
| VASP | r2scan+rvv10 (spin) | 600 | Co1Cl2 | 20.544 | 8 | −28.60235 | 0.002 | 0.0051 |
| VASP | r2scan+rvv10 (spin) | 600 | Co1Cl2 | 20.517 | 8 | −28.60226 | −0.022 | 0.0005 |
| VASP | r2scan+rvv10 | 500 | Co1Cl2 | 20.517 | 10 | −27.00722 |  | 0.7660 |
| VASP | r2scan+rvv10 (spin) | 500 | Co1Cl2 | 20.517 | 10 | −28.55976 |  | 0.0033 |
| VASP | r2scan+rvv10 (spin) | 500 | Co2Cl4 | 20.517 | 13 | −57.09519 |  | 0.0148 |
| VASP | r2scan+rvv10 (spin) | 500 | Co2Cl4 | 20.517 | 8 | −57.12411 |  | 0.0086 |
| VASP | r2scan+rvv10 (spin) | 500 | Co1Cl2 | 20.517 | 16 | −28.55929 |  | 0.0037 |
| VASP | r2scan+rvv10 (spin) | 500 | Co2Cl4 | 20.517 | 21 | −57.09779 |  | 0.0131 |
| VASP | r2scan+rvv10 (spin) | 500 | Co1Cl2 | 20.517 | 20 | −28.55963 |  | 0.0035 |
| VASP | r2scan+rvv10 (spin) | 600 | Co2Cl4 | 20.517 | 21 | −57.20827 | −0.030 | 0.0044 |
| VASP | r2scan+rvv10 (spin) | 500 | Co1Cl2 | 23.249 | 35 | −28.51585 |  | 0.0248 |
| VASP | r2scan+rvv10 (spin) | 500 | Co2Cl4 | 23.249 | 46 | −57.00877 |  | 0.0077 |
| VASP | r2scan+rvv10 (spin) | 500 | Co4O6 | 8.434 | 13 | −103.94395 |  | 0.3166 |
| VASP | r2scan+rvv10 | 600 | Co4O6 | 8.364 | 10 | −104.12758 | 0.120 | 0.0287 |
| VASP | r2scan+rvv10 (spin) | 500 | Co4O6 | 9.544 | 24 | −101.66636 |  | 0.4115 |
| VASP | r2scan+rvv10 (spin) | 500 | Co4O6 | 9.544 | 24 | −101.30517 |  | 1.1535 |
| VASP | r2scan+rvv10 | 500 | Co4O6 | 8.364 | 13 | −103.95457 |  | 0.0330 |
| VASP | r2scan+rvv10 (spin) | 500 | Co4O6 | 9.544 | 24 | −101.03209 |  | 0.8550 |
| VASP | r2scan+rvv10 | 600 | Co4O6 | 8.364 | 40 | −104.12736 | 0.147 | 0.0275 |
| VASP | r2scan+rvv10 (spin) | 500 | Tl4Co2Cl8 | 29.624 | 8 | −300.08496 |  | 0.1094 |
| VASP | r2scan+rvv10 (spin) | 600 | Tl4Co2Cl8 | 27.551 | 6 | −300.31928 | 0.012 | 0.0067 |
| VASP | r2scan+rvv10 (spin) | 600 | Tl4Co2Cl8 | 27.505 | 6 | −300.31884 | 0.034 | 0.0288 |
| VASP | r2scan+rvv10 | 500 | Tl4Co2Cl8 | 27.505 | 6 | −295.21707 |  | 0.5676 |
| VASP | r2scan+rvv10 (spin) | 500 | Tl4Co2Cl8 | 27.505 | 6 | −300.22195 |  | 0.0257 |
| VASP | r2scan+rvv10 (spin) | 500 | Tl4Co2Cl8 | 27.505 | 6 | −300.22366 |  | 0.0277 |
| VASP | r2scan+rvv10 (spin) | 500 | Tl8Co4Cl16 | 27.505 | 4 | −600.43689 |  | 0.0305 |
| VASP | r2scan+rvv10 (spin) | 500 | Tl4Co2Cl8 | 27.505 | 8 | −300.21816 |  | 0.0263 |
| VASP | r2scan+rvv10 (spin) | 600 | Tl4Co2Cl8 | 27.505 | 22 | −300.31401 | 0.091 | 0.0331 |
| VASP | r2scan+rvv10 (spin) | 500 | Tl4Co2Cl8 | 29.624 | 14 | −300.08441 |  | 0.1095 |
| VASP | r2scan+rvv10 (spin) | 500 | Tl4Co2Cl8 | 29.624 | 14 | −300.08562 |  | 0.1093 |
| VASP | r2scan+rvv10 (spin) | 500 | Tl8Co4Cl16 | 29.624 | 8 | −600.17181 |  | 0.1091 |
| VASP | r2scan+rvv10 (spin) | 600 | Tl8Co4Cl16 | 27.603 | 4 | −600.62159 | −0.005 | 0.0108 |
| VASP | r2scan+rvv10 (spin) | 600 | Tl8Co4Cl16 | 27.560 | 4 | −600.62206 | 0.040 | 0.0052 |
| VASP | r2scan+rvv10 (spin) | 500 | Cs11Tl6Cl29 | 33.209 | 4 | −848.37214 |  | 0.2057 |
| VASP | r2scan+rvv10 | 600 | Cs11Tl6Cl29 | 31.389 | 4 | −848.72105 | −0.012 | 0.0074 |
| VASP | r2scan+rvv10 | 600 | Cs11Tl6Cl29 | 31.389 | 9 | −848.72520 | 0.049 | 0.0074 |
| VASP | r2scan+rvv10 (spin) | 500 | Rb6Tl4Cl18 | 29.727 | 3 | −452.82793 |  | 0.0750 |
| VASP | r2scan+rvv10 | 600 | Rb6Tl4Cl18 | 28.663 | 2 | −452.93735 | −0.068 | 0.0167 |
| VASP | r2scan+rvv10 | 600 | Rb6Tl4Cl18 | 28.663 | 8 | −452.94593 | −0.012 | 0.0177 |
| VASP | r2scan+rvv10 (spin) | 500 | Cs2Rb4Co2Cl10 | 31.532 | 4 | −235.96945 |  | 0.0767 |
| VASP | r2scan+rvv10 (spin) | 600 | Cs2Rb4Co2Cl10 | 30.169 | 4 | −236.11434 | 0.047 | 0.0063 |
| VASP | r2scan+rvv10 | 500 | Cs2Rb4Co2Cl10 | 30.169 | 4 | −230.37794 |  | 0.4539 |
| VASP | r2scan+rvv10 (spin) | 500 | Cs2Rb4Co2Cl10 | 30.169 | 4 | −236.02374 |  | 0.0057 |
| VASP | r2scan+rvv10 (spin) | 500 | Cs2Rb4Co2Cl10 | 30.169 | 4 | −236.02414 |  | 0.0051 |
| VASP | r2scan+rvv10 (spin) | 500 | Cs4Rb8Co4Cl20 | 30.169 | 3 | −472.04804 |  | 0.0071 |
| VASP | r2scan+rvv10 (spin) | 600 | Cs2Rb4Co2Cl10 | 30.169 | 12 | −236.11483 | 0.099 | 0.0061 |
| VASP | r2scan+rvv10 (spin) | 500 | Co1Cl2 | 22.325 | 12 | −28.53237 |  | 0.0462 |
| VASP | r2scan+rvv10 (spin) | 600 | Co1Cl2 | 20.418 | 12 | −28.60128 | −0.024 | 0.0033 |
| VASP | r2scan+rvv10 (spin) | 600 | Co1Cl2 | 20.501 | 12 | −28.60187 | −0.008 | 0.0003 |
| VASP | r2scan+rvv10 | 500 | Co1Cl2 | 20.501 | 17 | −27.02938 |  | 0.8056 |
| VASP | r2scan+rvv10 (spin) | 500 | Co1Cl2 | 20.501 | 17 | −28.56046 |  | 0.0059 |
| VASP | r2scan+rvv10 (spin) | 500 | Co2Cl4 | 20.501 | 25 | −57.10000 |  | 0.0132 |
| VASP | r2scan+rvv10 (spin) | 500 | Co1Cl2 | 20.501 | 24 | −28.56158 |  | 0.0056 |
| VASP | r2scan+rvv10 (spin) | 500 | Co2Cl4 | 20.501 | 10 | −57.12529 |  | 0.0105 |
| VASP | r2scan+rvv10 (spin) | 500 | Co2Cl4 | 20.501 | 28 | −57.10053 |  | 0.0125 |
| VASP | r2scan+rvv10 (spin) | 600 | Co1Cl2 | 20.501 | 56 | −28.60266 | −0.056 | 0.0001 |
| VASP | r2scan+rvv10 (spin) | 500 | Rb2Co1Cl4 | 27.866 | 8 | −80.75874 |  | 0.1091 |
| VASP | r2scan+rvv10 (spin) | 600 | Rb2Co1Cl4 | 27.036 | 8 | −80.84605 | −0.025 | 0.0003 |
| VASP | r2scan+rvv10 (spin) | 600 | Rb2Co1Cl4 | 27.036 | 26 | −80.84662 | 0.027 | 0.0002 |
| VASP | r2scan+rvv10 | 500 | Rb2Co1Cl4 | 27.036 | 12 | −79.67455 |  | 0.7479 |
| VASP | r2scan+rvv10 (spin) | 500 | Rb2Co1Cl4 | 27.036 | 12 | −80.80225 |  | 0.0087 |
| VASP | r2scan+rvv10 (spin) | 500 | Rb4Co2Cl8 | 27.036 | 12 | −161.88740 |  | 0.0665 |
| VASP | r2scan+rvv10 (spin) | 500 | Rb2Co1Cl4 | 27.036 | 14 | −80.80227 |  | 0.0066 |
| VASP | r2scan+rvv10 (spin) | 500 | Rb4Co2Cl8 | 27.036 | 9 | −161.20757 |  | 0.1187 |
| VASP | r2scan+rvv10 (spin) | 500 | Rb2Co1Cl4 | 27.036 | 12 | −80.80188 |  | 0.0070 |
| VASP | r2scan+rvv10 (spin) | 500 | Rb4Co2Cl8 | 27.036 | 13 | −161.28359 |  | 0.0653 |
| VASP | r2scan+rvv10 (spin) | 600 | Rb4Co2Cl8 | 27.036 | 18 | −161.97847 | −0.377 | 0.0705 |
| VASP | r2scan+rvv10 (spin) | 500 | Tl6Co4Cl18 | 25.227 | 6 | −502.01529 |  | 1.4242 |
| VASP | r2scan+rvv10 (spin) | 600 | Tl6Co4Cl18 | 23.866 | 6 | −503.13280 | 0.004 | 0.0403 |
| VASP | r2scan+rvv10 (spin) | 600 | Tl6Co4Cl18 | 24.116 | 8 | −502.59757 | 0.007 | 0.0183 |
| VASP | r2scan+rvv10 | 500 | Tl6Co4Cl18 | 24.116 | 8 | −503.11907 |  | 1.3858 |
| VASP | r2scan+rvv10 (spin) | 500 | Tl6Co4Cl18 | 24.116 | 8 | −502.90458 |  | 0.1331 |
| VASP | r2scan+rvv10 (spin) | 500 | Tl6Co4Cl18 | 24.116 | 8 | −502.74334 |  | 0.1785 |
| VASP | r2scan+rvv10 (spin) | 500 | Tl6Co4Cl18 | 24.116 | 8 | −502.38620 |  | 0.0861 |
| VASP | r2scan+rvv10 (spin) | 500 | Tl6Co4Cl18 | 24.116 | 8 | −502.84851 |  | 0.2061 |
| VASP | r2scan+rvv10 (spin) | 500 | Tl6Co4Cl18 | 24.112 | 14 | −502.86621 |  | 0.1509 |
| VASP | r2scan+rvv10 (spin) | 500 | Tl6Co4Cl18 | 24.112 | 14 | −502.86630 |  | 0.1228 |
| VASP | r2scan+rvv10 (spin) | 500 | Tl6Co4Cl18 | 24.112 | 14 | −503.20659 |  | 0.4104 |
| VASP | r2scan+rvv10 (spin) | 500 | Tl6Co4Cl18 | 24.112 | 14 | −502.70440 |  | 0.1604 |
| VASP | r2scan+rvv10 | 600 | Tl6Co4Cl18 | 23.631 | 8 | −504.96408 | 0.000 | 0.0288 |
| VASP | r2scan+rvv10 | 600 | Tl6Co4Cl18 | 23.631 | 10 | −504.96465 | 0.011 | 0.0269 |
| VASP | r2scan+rvv10 (spin) | 500 | Tl6Co4Cl18 | 23.631 | 8 | −502.21967 |  | 1.2320 |
| VASP | r2scan+rvv10 (spin) | 500 | Tl6Co4Cl18 | 23.631 | 8 | −501.91742 |  | 1.7013 |
| VASP | r2scan+rvv10 (spin) | 500 | Tl6Co4Cl18 | 23.631 | 8 | −501.69932 |  | 1.9103 |
| VASP | r2scan+rvv10 (spin) | 500 | Tl6Co4Cl18 | 23.631 | 8 | −501.87942 |  | 1.6829 |
| VASP | r2scan+rvv10 (spin) | 600 | Tl6Co4Cl18 | 24.448 | 6 | −503.61226 | 0.023 | 0.0166 |
| VASP | r2scan+rvv10 (spin) | 600 | Tl6Co4Cl18 | 24.366 | 6 | −503.66807 | 0.038 | 0.0129 |
| VASP | r2scan+rvv10 (spin) | 600 | Tl6Co4Cl18 | 24.448 | 10 | −503.06461 | −0.258 | 0.0783 |
| VASP | r2scan+rvv10 (spin) | 600 | Tl6Co4Cl18 | 24.448 | 14 | −503.06989 | −0.264 | 0.0757 |
| VASP | r2scan+rvv10 (spin) | 600 | Tl6Co4Cl18 | 24.366 | 10 | −502.44430 | −0.384 | 0.1540 |
| VASP | r2scan+rvv10 (spin) | 600 | Tl6Co4Cl18 | 24.366 | 14 | −502.44372 | −0.360 | 0.1564 |
| VASP | r2scan+rvv10 (spin) | 500 | Rb6Co3Cl14 | 32.721 | 3 | −255.10194 |  | 0.1509 |
| VASP | r2scan+rvv10 (spin) | 600 | Rb6Co3Cl14 | 29.767 | 6 | −255.51347 | 0.014 | 0.0344 |
